# Phonons of CrF3 in DFT: Ca3Sc2Cr2S3F18

Calculated with VASP (r²SCAN+rVV10) and phonopy.

## The displacements

| Run | Atom | Displacement (Å) | Energy above the undisplaced cell (meV) | Restoring force over displacement (eV/Å²) | Electronic steps |
| --- | --- | --- | --- | --- | --- |
| 1 | Cr 1 | 0.0092 −0.0053 −0.0169 | 5.29 | 27.098 | 21 |
| 2 | Cr 1 | −0.0176 0.0051 −0.0081 | 5.27 | 27.511 | 21 |
| 3 | Cr 1 | 0.0132 0.0127 −0.0081 | 5.41 | 27.646 | 21 |
| 4 | Cr 13 | 0.0092 −0.0053 −0.0169 | 5.25 | 27.241 | 21 |
| 5 | Cr 13 | −0.0176 0.0051 −0.0081 | 5.25 | 27.394 | 21 |
| 6 | Cr 13 | 0.0132 0.0127 −0.0081 | 5.30 | 27.335 | 21 |
| 7 | F 25 | 0.0092 −0.0053 −0.0169 | 2.46 | 13.169 | 21 |
| 8 | F 25 | −0.0176 0.0051 −0.0081 | 1.16 | 6.429 | 21 |
| 9 | F 25 | 0.0132 0.0127 −0.0081 | 1.06 | 6.132 | 21 |
| 10 | F 37 | 0.0092 −0.0053 −0.0169 | 0.59 | 3.672 | 21 |
| 11 | F 37 | −0.0176 0.0051 −0.0081 | 3.47 | 17.891 | 21 |
| 12 | F 37 | 0.0132 0.0127 −0.0081 | 1.10 | 6.325 | 21 |
| 13 | F 73 | 0.0092 −0.0053 −0.0169 | 2.46 | 13.185 | 21 |
| 14 | F 73 | −0.0176 0.0051 −0.0081 | 1.10 | 6.148 | 21 |
| 15 | F 73 | 0.0132 0.0127 −0.0081 | 3.45 | 17.855 | 21 |
| 16 | F 25 | −0.0092 0.0053 0.0169 | 2.39 | 12.561 | 21 |
| 17 | F 25 | 0.0176 −0.0051 0.0081 | 1.10 | 6.339 | 21 |
| 18 | F 25 | −0.0132 −0.0127 0.0081 | 1.10 | 6.123 | 21 |
| 19 | F 37 | −0.0092 0.0053 0.0169 | 0.60 | 3.721 | 21 |
| 20 | F 37 | 0.0176 −0.0051 0.0081 | 3.52 | 18.397 | 21 |
| 21 | F 37 | −0.0132 −0.0127 0.0081 | 1.16 | 6.445 | 21 |
| 22 | F 73 | −0.0092 0.0053 0.0169 | 2.41 | 12.572 | 21 |
| 23 | F 73 | 0.0176 −0.0051 0.0081 | 1.05 | 6.117 | 21 |
| 24 | F 73 | −0.0132 −0.0127 0.0081 | 3.51 | 18.378 | 21 |
| 25 | Cr 1 | −0.0092 0.0053 0.0169 | 5.23 | 27.157 | 21 |
| 26 | Cr 1 | 0.0176 −0.0051 0.0081 | 5.40 | 27.475 | 21 |
| 27 | Cr 1 | −0.0132 −0.0127 0.0081 | 5.35 | 27.703 | 21 |
| 28 | Cr 13 | −0.0092 0.0053 0.0169 | 5.29 | 27.204 | 21 |
| 29 | Cr 13 | 0.0176 −0.0051 0.0081 | 5.36 | 27.339 | 21 |
| 30 | Cr 13 | −0.0132 −0.0127 0.0081 | 5.29 | 27.279 | 21 |

## The run that the report quotes

```
DAV:  15    -0.898642509245E+03   -0.28588E-02   -0.65212E-03 32528   0.530E-01    0.293E-01
DAV:  16    -0.898642068984E+03    0.44026E-03   -0.12044E-03 33776   0.234E-01    0.128E-01
DAV:  17    -0.898641918307E+03    0.15068E-03   -0.12945E-03 32360   0.242E-01    0.406E-02
DAV:  18    -0.898641876074E+03    0.42233E-04   -0.10606E-04 27496   0.812E-02    0.270E-02
DAV:  19    -0.898641874545E+03    0.15293E-05   -0.49315E-05 23056   0.442E-02    0.141E-02
DAV:  20    -0.898641889712E+03   -0.15167E-04   -0.22229E-05 17960   0.322E-02    0.766E-03
DAV:  21    -0.898641891286E+03   -0.15745E-05   -0.18533E-06 11640   0.951E-03
   1 F= -.89864189E+03 E0= -.89864189E+03  d E =-.237595E-85  mag=    72.0001
```

```
  FREE ENERGIE OF THE ION-ELECTRON SYSTEM (eV)
  ---------------------------------------------------
  free  energy   TOTEN  =      -898.64189129 eV

  energy  without entropy=     -898.64189129  energy(sigma->0) =     -898.64189129
 POSITION                                       TOTAL-FORCE (eV/Angst)
 -----------------------------------------------------------------------------------
     -0.68532      6.96996     -7.75195         0.003884      0.003367      0.003481
      4.14361      4.18197     -3.32226        -0.000626      0.001939      0.001684
      4.14361      1.39399    -12.18163         0.000845     -0.001425     -0.001195
     -0.68532      1.39399    -12.18163         0.002374     -0.000412      0.002678
      4.14361     -1.39399     -7.75195        -0.002951     -0.006491     -0.010123
      6.55808      5.57597    -12.18163        -0.002147      0.014984      0.003530
      1.72915      2.78798     -7.75195        -0.003844     -0.001963     -0.000603
     -3.09978      2.78798     -7.75195         0.057829     -0.030419     -0.005462
      1.72915     -0.00000     -3.32226        -0.000938      0.000384     -0.000184
      4.14361      6.96996     -7.75195         0.001038      0.001045     -0.000927
      1.72915      5.57597    -12.18163         0.002334     -0.000430      0.001715
      6.55808      2.78798     -7.75195         0.000847      0.001619      0.000376
      5.69350      4.28547    -14.39647         0.002263      0.002136      0.001854
      0.86457      4.28547    -14.39647         0.001114      0.000925      0.000524
      5.69350      1.49749     -9.96679        -0.001463      0.002385     -0.003172
      0.86457      1.49749     -9.96679        -0.004019     -0.001782      0.004980
     -3.96435      1.49749     -9.96679         0.131014      0.012324      0.076281
      8.10797      5.67946     -9.96679        -0.013900      0.011046     -0.011873
      3.27904      2.89148     -5.53711        -0.003712      0.003189     -0.003292
     -1.54989      2.89148     -5.53710         0.005615     -0.004047      0.000010
     -6.37882      2.89148     -5.53711         0.001704      0.000732      0.001203
      5.69350      7.07345     -5.53710        -0.003328      0.002174     -0.002141
      3.27904      5.67946     -9.96679         0.003430      0.000064      0.002597
     -1.54989      5.67946     -9.96679         0.002755      0.001037      0.001168
      8.79328      4.07848    -12.18163        -0.005155      0.001860     -0.002930
      3.96435      4.07848    -12.18163         0.000480     -0.002028      0.000862
     -0.86457      4.07848    -12.18163         0.001674     -0.001750      0.002519
      3.96435      1.29050     -7.75195        -0.014589      0.009199     -0.012849
     -0.86457      1.29050     -7.75195         0.150309      0.009130      0.091699
     -5.69350      1.29050     -7.75195        -0.005333     -0.004372      0.003590
     -3.27904      5.47247     -7.75195         0.000464      0.000319      0.001774
      1.54989      2.68449     -3.32226        -0.003966      0.000216     -0.003071
     -3.27904      2.68449     -3.32226        -0.000079     -0.001635      0.000907
     -3.27904     -0.10350    -12.18163         0.004132     -0.006621     -0.001163
      6.37882      5.47247     -7.75195        -0.002878      0.001025     -0.002829
      1.54989      5.47247     -7.75195        -0.001151     -0.002155      0.000194
      0.68532      6.96996    -14.39647        -0.005279     -0.001497     -0.000784
      5.51424      4.18197     -9.96679        -0.001518      0.001601     -0.001137
      0.68532      4.18197     -9.96679         0.000154     -0.000744      0.000698
     -4.14361      4.18197     -9.96679        -0.003559      0.013853      0.003036
      0.68532      1.39399     -5.53710        -0.005535     -0.006112     -0.010757
     -4.14361      1.39399     -5.53710        -0.000337     -0.001943      0.001897
     -1.72915      5.57597     -5.53710         0.001725      0.003053      0.002490
     -1.72915      2.78798    -14.39647        -0.000457      0.000042     -0.001485
      3.09978     -0.00000     -9.96679        -0.003538      0.000742     -0.000762
     -1.72915     -0.00000     -9.96679         0.054424     -0.032269     -0.007253
     -1.72915      8.36395     -9.96679        -0.000657     -0.000981     -0.001380
      3.09978      5.57597     -5.53710        -0.003015      0.001917      0.000194
      3.27904      5.47247    -14.39647         0.004822     -0.005130     -0.000899
      8.10797      2.68449     -9.96679         0.000369      0.001278     -0.001299
      3.27904      2.68449     -9.96679        -0.001501     -0.001954      0.000374
     -1.54989      2.68449     -9.96679         0.030841     -0.015863      0.011493
      3.27904     -0.10349     -5.53711        -0.011726     -0.001281      0.003405
     -1.54989     -0.10349     -5.53710         0.006948      0.006799     -0.009378
      0.86457      4.07848     -5.53711        -0.000589     -0.002056     -0.000626
     -3.96435      4.07848     -5.53711        -0.000250     -0.002332      0.003928
      0.86457      1.29050     -1.10742         0.000888     -0.000514     -0.001878
      0.86457     -1.49749     -9.96679        -0.002426      0.000861      0.002526
      0.86457      6.86646     -9.96679         0.001544     -0.002950      0.000431
      5.69350      4.07848     -5.53711         0.000859      0.001669     -0.001229
      1.54989      5.67946    -16.61132        -0.001760     -0.000134     -0.000046
      6.37882      2.89148    -12.18163         0.000409      0.003833     -0.002673
      1.54989      2.89148    -12.18163        -0.000011     -0.000009      0.000593
     -3.27904      2.89148    -12.18163         0.006849      0.007211     -0.010156
      1.54989      0.10349     -7.75195        -0.013680      0.001260      0.003533
      3.96435      7.07345    -12.18163         0.030849     -0.012406      0.008217
     -0.86457      4.28547     -7.75195         0.003211     -0.002245     -0.000726
     -5.69350      4.28547     -7.75195        -0.002518      0.001342      0.001606
     -0.86457      1.49749     -3.32226        -0.001037      0.002029     -0.001751
      1.54989      8.46744     -7.75195        -0.000571     -0.000283      0.001668
     -0.86457      7.07345    -12.18163        -0.002648     -0.000061      0.000944
      3.96435      4.28547     -7.75195        -0.000101      0.003389     -0.002733
     -2.39688      1.38891     -8.85130        -0.486403      0.136672     -0.216181
      2.41446     -1.39399     -4.42968         0.023215      0.001954      0.001163
      4.82893      5.57597     -8.85937         0.001207     -0.008906      0.006928
      0.00000      5.57597     -8.85937        -0.005550      0.006343     -0.010134
      4.82893      2.78798     -4.42968         0.006492     -0.012703     -0.004212
     -0.00000      2.78798     -4.42968         0.004836      0.003157      0.016103
      7.24339      4.18197    -13.28905         0.012349     -0.014492     -0.004151
      2.41446      4.18197    -13.28905        -0.005547      0.006339     -0.010094
      7.24339      1.39399     -8.85937        -0.004553     -0.007175      0.006836
      2.41446      1.39399     -8.85937         0.027138     -0.001163      0.006763
     -4.82893      2.78798     -4.42968        -0.007660      0.004910     -0.006963
      0.00000      0.00000     -0.00000         0.001119      0.006326      0.010422
      4.82893      5.57597    -15.50389        -0.025363     -0.005337     -0.016290
      9.65786      2.78798    -11.07421         0.000507      0.002425      0.009980
      4.82893      2.78798    -11.07421         0.006309     -0.007068      0.003991
      0.00000      2.78798    -11.07421        -0.012076      0.016605     -0.011617
      4.82893     -0.00000     -6.64453         0.047516     -0.053226      0.044449
     -0.00000     -0.00000     -6.64453         0.046780     -0.051476      0.055837
      2.41446      4.18197     -6.64453         0.010737     -0.004065      0.005249
     -2.41446      4.18197     -6.64453        -0.028668     -0.001275     -0.014559
      2.41446      1.39399     -2.21484         0.008096     -0.003619     -0.005674
     -2.41446      1.39399     -2.21484         0.006711     -0.001506      0.005040
      2.41446      6.96996    -11.07421        -0.008485      0.012161     -0.013466
      7.24339      4.18197     -6.64453        -0.003913     -0.000563      0.008687
 -----------------------------------------------------------------------------------
    total drift:                                0.005508     -0.004893      0.006092
```

## Frequencies at the wave vectors that the supercell holds, in THz

(−0.333, 0.333, 0.333): 2.48 2.56 4.79 5.27 5.77 5.82 6.08 7.06 7.20 7.66 8.14 8.88 9.07 10.13 10.60 13.57 14.04 14.91 15.79 15.88 15.94 16.09 18.74 19.14

(0.167, 0.333, −0.167): 3.06 4.28 4.42 4.87 5.27 5.89 6.15 6.43 7.07 8.22 8.65 8.74 9.70 11.33 11.51 11.72 12.80 14.25 15.99 16.12 16.20 16.27 19.20 19.68

(0.083, −0.333, 0.417): 3.09 3.66 4.73 4.93 5.32 6.15 6.25 7.09 7.23 7.38 7.95 8.65 9.62 9.90 10.64 13.37 14.13 14.71 15.93 15.97 16.08 16.12 18.91 19.04

(0.250, 0.000, 0.250): 3.68 3.87 4.71 4.82 4.99 6.22 6.54 7.12 7.19 7.36 7.89 8.47 9.98 10.03 10.68 13.43 13.64 14.30 16.04 16.06 16.09 16.19 19.16 19.26

(0.417, 0.333, 0.083): 3.85 4.03 4.40 4.82 5.49 5.73 6.03 6.26 7.50 7.63 8.64 8.75 9.94 10.16 11.20 12.25 13.97 14.17 16.04 16.08 16.16 16.20 19.17 19.23

(−0.500, 0.000, 0.500): 4.22 4.24 4.46 4.47 5.59 5.59 6.14 6.16 7.66 7.66 8.74 8.75 11.04 11.04 11.75 11.75 12.67 12.68 16.20 16.21 16.28 16.30 19.67 19.67

Further known sources of error: the phonons' missing dipole–dipole term.
